# A search for the first reaction for F2-1: Cs15Na3Nb2V2AsPO24

Its self-consistent runs, the preliminary ones and those for corrections included. Energies and band edges depend on the cutoff and k-points, and different programs and functionals share no zero
| Program | Functional | Cutoff (eV) | Cell | Å³/atom | k-points | Energy (eV) | Pressure (GPa) | Largest force (eV/Å) |
| --- | --- | --- | --- | --- | --- | --- | --- | --- |
| VASP | r2scan+rvv10 (spin) | 500 | Cs12As4O16 | 23.430 | 5 | −525.66112 |  | 0.0414 |
| VASP | r2scan+rvv10 | 600 | Cs12As4O16 | 22.895 | 3 | −525.65860 | 0.043 | 0.0133 |
| VASP | r2scan+rvv10 | 600 | Cs12As4O16 | 22.895 | 12 | −525.66945 | 0.017 | 0.0095 |
| VASP | r2scan+rvv10 (spin) | 500 | Cs12Nb4O16 | 24.878 | 5 | −588.49510 |  | 0.0682 |
| VASP | r2scan+rvv10 | 600 | Cs12Nb4O16 | 24.163 | 4 | −588.59347 | 0.009 | 0.0232 |
| VASP | r2scan+rvv10 | 600 | Cs12Nb4O16 | 24.163 | 12 | −588.59576 | 0.011 | 0.0218 |
| VASP | r2scan+rvv10 (spin) | 500 | Cs4Na2P2O8 | 18.113 | 10 | −214.51287 |  | 0.0725 |
| VASP | r2scan+rvv10 | 600 | Cs4Na2P2O8 | 17.588 | 6 | −214.56288 | −0.027 | 0.0386 |
| VASP | r2scan+rvv10 | 600 | Cs4Na2P2O8 | 17.588 | 25 | −214.56293 | −0.001 | 0.0360 |
| VASP | r2scan+rvv10 (spin) | 500 | Cs4Na2V2O8 | 19.422 | 8 | −228.26300 |  | 0.3905 |
| VASP | r2scan+rvv10 | 600 | Cs4Na2V2O8 | 18.860 | 6 | −228.35001 | −0.008 | 0.0118 |
| VASP | r2scan+rvv10 | 600 | Cs4Na2V2O8 | 18.860 | 25 | −228.34978 | 0.032 | 0.0112 |
| VASP | r2scan+rvv10 | 600 | O1H2 | 650.000 | 1 | −15.06426 | −0.002 | 0.0012 |
| VASP | r2scan+rvv10 | 600 | O1H2 | 650.000 | 1 | −15.06427 | −0.002 | 0.0012 |
| VASP | r2scan+rvv10 (spin) | 500 | H24O12 | 7.553 | 6 | −189.25167 |  | 0.1471 |
| VASP | r2scan+rvv10 | 600 | H24O12 | 7.623 | 6 | −189.36404 | 0.038 | 0.0119 |
| VASP | r2scan+rvv10 | 600 | H24O12 | 7.623 | 16 | −189.36406 | −0.232 | 0.0119 |
| VASP | r2scan+rvv10 (spin) | 500 | H24O12 | 7.799 | 6 | −189.14530 |  | 0.1302 |
| VASP | r2scan+rvv10 | 600 | H24O12 | 7.701 | 6 | −189.29033 | 0.054 | 0.0072 |
| VASP | r2scan+rvv10 | 600 | H24O12 | 7.701 | 18 | −189.29000 | −0.189 | 0.0077 |
| VASP | r2scan+rvv10 (spin) | 500 | H8O4 | 6.227 | 12 | −63.04217 |  | 0.1829 |
| VASP | r2scan+rvv10 | 600 | H8O4 | 6.064 | 12 | −63.09340 | 0.126 | 0.0226 |
| VASP | r2scan+rvv10 | 600 | H8O4 | 6.064 | 40 | −63.09294 | −0.169 | 0.0225 |
| VASP | r2scan+rvv10 (spin) | 500 | Cs8Nb8O24 | 18.853 | 5 | −666.88690 |  | 0.0535 |
| VASP | r2scan+rvv10 | 600 | Cs8Nb8O24 | 18.565 | 4 | −666.98255 | 0.006 | 0.0180 |
| VASP | r2scan+rvv10 | 600 | Cs8Nb8O24 | 18.565 | 15 | −666.98409 | 0.011 | 0.0182 |
| VASP | r2scan+rvv10 (spin) | 500 | Cs12P4O16 | 22.087 | 5 | −519.88487 |  | 0.0466 |
| VASP | r2scan+rvv10 | 600 | Cs12P4O16 | 21.500 | 5 | −519.95219 | −0.046 | 0.0123 |
| VASP | r2scan+rvv10 | 600 | Cs12P4O16 | 21.500 | 12 | −519.95267 | 0.006 | 0.0138 |
| VASP | r2scan+rvv10 (spin) | 500 | Cs4Na2As2O8 | 19.263 | 8 | −217.26965 |  | 0.0680 |
| VASP | r2scan+rvv10 | 600 | Cs4Na2As2O8 | 18.787 | 6 | −217.29825 | −0.070 | 0.0391 |
| VASP | r2scan+rvv10 | 600 | Cs4Na2As2O8 | 18.787 | 25 | −217.29924 | −0.054 | 0.0381 |
